# A search for the first reaction for F1-1: Ba3Sr2PbSe6O18

Its self-consistent runs, the preliminary ones and those for corrections included. Energies and band edges depend on the cutoff and k-points, and different programs and functionals share no zero
| Program | Functional | Cutoff (eV) | Cell | Å³/atom | k-points | Energy (eV) | Pressure (GPa) | Largest force (eV/Å) |
| --- | --- | --- | --- | --- | --- | --- | --- | --- |
| VASP | r2scan+rvv10 (spin) | 500 | Ba2Se2O6 | 17.486 | 12 | −138.80840 |  | 0.0664 |
| VASP | r2scan+rvv10 | 600 | Ba2Se2O6 | 17.115 | 11 | −138.82769 | 0.032 | 0.0084 |
| VASP | r2scan+rvv10 | 600 | Ba2Se2O6 | 17.115 | 42 | −138.82790 | 0.006 | 0.0078 |
| VASP | r2scan+rvv10 (spin) | 500 | Pb2Se2O6 | 15.970 | 14 | −185.67066 |  | 0.1150 |
| VASP | r2scan+rvv10 | 600 | Pb2Se2O6 | 15.567 | 11 | −185.69575 | 0.042 | 0.0100 |
| VASP | r2scan+rvv10 | 600 | Pb2Se2O6 | 15.567 | 48 | −185.69539 | 0.017 | 0.0103 |
| VASP | r2scan+rvv10 (spin) | 500 | Sr2Se2O6 | 15.346 | 14 | −123.10687 |  | 0.1273 |
| VASP | r2scan+rvv10 | 600 | Sr2Se2O6 | 15.009 | 11 | −123.12702 | −0.009 | 0.0089 |
| VASP | r2scan+rvv10 | 600 | Sr2Se2O6 | 15.009 | 48 | −123.12686 | −0.021 | 0.0090 |
| VASP | r2scan+rvv10 (spin) | 500 | Ba4Se4O16 | 15.872 | 8 | −304.50748 |  | 0.1295 |
| VASP | r2scan+rvv10 | 600 | Ba4Se4O16 | 15.515 | 6 | −304.56280 | 0.005 | 0.0053 |
| VASP | r2scan+rvv10 | 600 | Ba4Se4O16 | 15.515 | 18 | −304.56442 | −0.012 | 0.0061 |
| VASP | r2scan+rvv10 (spin) | 500 | Pb8Se8O24 | 16.128 | 5 | −742.68231 |  | 0.1738 |
| VASP | r2scan+rvv10 | 600 | Pb8Se8O24 | 15.611 | 4 | −742.81298 | 0.017 | 0.0265 |
| VASP | r2scan+rvv10 | 600 | Pb8Se8O24 | 15.611 | 14 | −742.81480 | −0.012 | 0.0277 |
| VASP | r2scan+rvv10 (spin) | 500 | Sr4Se4O16 | 14.573 | 8 | −272.84339 |  | 0.1496 |
| VASP | r2scan+rvv10 | 600 | Sr4Se4O16 | 14.320 | 6 | −272.86810 | 0.034 | 0.0131 |
| VASP | r2scan+rvv10 | 600 | Sr4Se4O16 | 14.320 | 24 | −272.87009 | 0.033 | 0.0128 |
| VASP | r2scan+rvv10 (spin) | 500 | Sr4Se4O12 | 15.347 | 8 | −246.23506 |  | 0.1418 |
| VASP | r2scan+rvv10 | 600 | Sr4Se4O12 | 15.021 | 6 | −246.24660 | −0.024 | 0.0101 |
| VASP | r2scan+rvv10 | 600 | Sr4Se4O12 | 15.021 | 22 | −246.25183 | −0.007 | 0.0173 |
